# A search for hops corrected by DFT for S58: Si3SnHgSe9

Its self-consistent runs
| Program | Functional | Cutoff (eV) | Cell | Å³/atom | k-points | Energy (eV) | Pressure (GPa) | Largest force (eV/Å) |
| --- | --- | --- | --- | --- | --- | --- | --- | --- |
| VASP | r2scan+rvv10 (charge -2) | 600 | Hg7Sn8Si24Se72 | 27.500 | 1 | −1804.54177 | 0.860 | 0.3379 |
| VASP | r2scan+rvv10 (charge -2) | 600 | Hg7Sn8Si24Se72 | 27.500 | 1 | −1804.59334 | 0.881 | 0.0605 |
| VASP | r2scan+rvv10 (charge -2) | 600 | Hg7Sn8Si24Se72 | 27.500 | 1 | −1804.48570 | 0.818 | 0.2802 |
| VASP | r2scan+rvv10 (charge -2) | 600 | Hg7Sn8Si24Se72 | 27.500 | 1 | −1804.52714 | 0.842 | 0.0595 |
| VASP | r2scan+rvv10 (charge -2) | 600 | Hg7Sn8Si24Se72 | 27.500 | 1 | −1804.45118 | 0.802 | 0.4194 |
| VASP | r2scan+rvv10 (charge -2) | 600 | Hg7Sn8Si24Se72 | 27.500 | 1 | −1804.49910 | 0.778 | 0.1487 |
| VASP | r2scan+rvv10 (charge -2) | 600 | Hg7Sn8Si24Se72 | 27.500 | 1 | −1804.14155 | 0.877 | 0.2332 |
| VASP | r2scan+rvv10 (charge -2) | 600 | Hg7Sn8Si24Se72 | 27.500 | 1 | −1804.17133 | 0.883 | 0.0315 |
| VASP | r2scan+rvv10 (charge -2) | 600 | Hg7Sn8Si24Se72 | 27.500 | 1 | −1804.10612 | 0.942 | 0.2622 |
| VASP | r2scan+rvv10 (charge -2) | 600 | Hg7Sn8Si24Se72 | 27.500 | 1 | −1804.15949 | 0.890 | 0.0478 |
| VASP | r2scan+rvv10 (charge -2) | 600 | Hg7Sn8Si24Se72 | 27.500 | 1 | −1804.14658 | 0.874 | 0.2288 |
| VASP | r2scan+rvv10 (charge -2) | 600 | Hg7Sn8Si24Se72 | 27.500 | 1 | −1804.17828 | 0.883 | 0.0440 |
| VASP | r2scan+rvv10 (charge -2) | 600 | Hg7Sn8Si24Se72 | 27.500 | 1 | −1804.13105 | 0.891 | 0.2347 |
| VASP | r2scan+rvv10 (charge -2) | 600 | Hg7Sn8Si24Se72 | 27.500 | 1 | −1804.16888 | 0.878 | 0.0558 |
